# Tests for magnetic moments: Mn3Sn2SO9

The nominal charges in Mn3Sn2SO9 are Mn +4, Sn +4, S -2 and O -2.

Our DFT code, spin-polarised r²SCAN+U with U in eV of Mn 3.26, polymorph S21, seeded moments: free atoms (some lines and columns)
Crystal: 30 atoms, lattice volume = 382.890 Å³
Starting moments: Σ|m| = 18.34 μB on 9 of 30 sites
SCF iter   1: F=-58430.196386 eV  dr2=1.33e3  M=13.430 μB ∫|m|=14.882 μB
SCF iter   2: F=-59567.521033 eV  dr2=8.33e1  M=28.037 μB ∫|m|=28.042 μB
SCF iter  10: F=-59625.621979 eV  dr2=7.58e-1  M=30.000 μB ∫|m|=30.039 μB
SCF iter  19: F=-59626.070845 eV  dr2=5.94e-6  M=30.000 μB ∫|m|=30.038 μB
SCF converged after 19 iterations
Magnetization: 30.0000 μB (148.0000 up, 118.0000 down)
Absolute magnetization: 30.0353 μB (∫|ρ↑−ρ↓|, with the PAW one-centre terms)
E sigma→0 (E₀):  -59626.070845 eV

Our DFT code, spin-polarised r²SCAN+U with U in eV of Mn 3.26, polymorph S21, seeded moments: nominal charges (some lines and columns)
Crystal: 30 atoms, lattice volume = 382.890 Å³
Starting moments: Σ|m| = 17.44 μB on 9 of 30 sites
SCF iter   1: dr2=1.23e3  M=14.259 μB ∫|m|=15.996 μB
SCF iter   2: dr2=2.61e2  M=22.500 μB ∫|m|=22.541 μB
SCF iter  12: F=-59625.470890 eV  dr2=1.12e0  M=30.000 μB ∫|m|=30.046 μB
SCF iter  23: F=-59626.070843 eV  dr2=1.26e-5  M=30.000 μB ∫|m|=30.038 μB
SCF converged after 23 iterations
Magnetization: 30.0000 μB (148.0000 up, 118.0000 down)
Absolute magnetization: 30.0353 μB (∫|ρ↑−ρ↓|, with the PAW one-centre terms)
E sigma→0 (E₀):  -59626.070843 eV

Our DFT code, spin-polarised r²SCAN+U with U in eV of Mn 3.26, polymorph S21, seeded moments: last state (some lines and columns)
Crystal: 30 atoms, lattice volume = 382.890 Å³
Starting moments: Σ|m| = 28.47 μB on 6 of 30 sites
SCF iter   1: dr2=9.54e2  M=19.038 μB ∫|m|=20.165 μB
SCF iter   2: dr2=5.09e1  M=30.000 μB ∫|m|=30.005 μB
SCF iter   7: dr2=9.96e-2  M=30.000 μB ∫|m|=30.038 μB
SCF iter  13: F=-59626.070840 eV  dr2=2.38e-5  M=30.000 μB ∫|m|=30.038 μB
SCF converged after 13 iterations
Magnetization: 30.0000 μB (148.0000 up, 118.0000 down)
Absolute magnetization: 30.0353 μB (∫|ρ↑−ρ↓|, with the PAW one-centre terms)
E sigma→0 (E₀):  -59626.070840 eV

Our DFT code, spin-polarised r²SCAN+U with U in eV of Mn 3.09, polymorph S2, seeded moments: free atoms (some lines and columns)
Crystal: 30 atoms, lattice volume = 371.224 Å³
Starting moments: Σ|m| = 18.22 μB on 8 of 30 sites
SCF iter   1: F=-58550.628138 eV  dr2=1.21e3  M=13.262 μB ∫|m|=14.398 μB
SCF iter   2: F=-59593.922390 eV  dr2=5.55e1  M=29.862 μB ∫|m|=29.866 μB
SCF iter   7: F=-59626.422730 eV  dr2=1.46e-1  M=30.000 μB ∫|m|=30.033 μB
SCF iter  13: F=-59626.481104 eV  dr2=1.07e-5  M=30.000 μB ∫|m|=30.034 μB
SCF converged after 13 iterations
Magnetization: 30.0000 μB (148.0000 up, 118.0000 down)
Absolute magnetization: 30.0303 μB (∫|ρ↑−ρ↓|, with the PAW one-centre terms)
E sigma→0 (E₀):  -59626.481104 eV

Our DFT code, spin-polarised r²SCAN+U with U in eV of Mn 3.09, polymorph S2, seeded moments: nominal charges (some lines and columns)
Crystal: 30 atoms, lattice volume = 371.224 Å³
Starting moments: Σ|m| = 17.32 μB on 8 of 30 sites
SCF iter   1: dr2=1.09e3  M=14.173 μB ∫|m|=15.447 μB
SCF iter   2: dr2=3.37e2  M=18.506 μB ∫|m|=18.720 μB
SCF iter  11: F=-59625.995537 eV  dr2=8.07e-1  M=30.000 μB ∫|m|=30.036 μB
SCF iter  20: F=-59626.481104 eV  dr2=1.04e-5  M=30.000 μB ∫|m|=30.034 μB
SCF converged after 20 iterations
Magnetization: 30.0000 μB (148.0000 up, 118.0000 down)
Absolute magnetization: 30.0303 μB (∫|ρ↑−ρ↓|, with the PAW one-centre terms)
E sigma→0 (E₀):  -59626.481104 eV

Our DFT code, spin-polarised r²SCAN+U with U in eV of Mn 3.09, polymorph S2, seeded moments: last state (some lines and columns)
Crystal: 30 atoms, lattice volume = 371.224 Å³
Starting moments: Σ|m| = 28.6 μB on 6 of 30 sites
SCF iter   1: dr2=6.22e2  M=20.777 μB ∫|m|=21.941 μB
SCF iter   2: dr2=3.87e1  M=30.000 μB ∫|m|=30.002 μB
SCF iter   7: dr2=9.56e-2  M=30.000 μB ∫|m|=30.033 μB
SCF iter  13: F=-59626.481102 eV  dr2=1.38e-5  M=30.000 μB ∫|m|=30.034 μB
SCF converged after 13 iterations
Magnetization: 30.0000 μB (148.0000 up, 118.0000 down)
Absolute magnetization: 30.0303 μB (∫|ρ↑−ρ↓|, with the PAW one-centre terms)
E sigma→0 (E₀):  -59626.481102 eV

Our DFT code, spin-polarised r²SCAN+U with U in eV of Mn 3.13, polymorph S3, seeded moments: free atoms (some lines and columns)
Crystal: 15 atoms, lattice volume = 203.324 Å³
Starting moments: Σ|m| = 9 μB on 3 of 15 sites
SCF iter   1: F=-29343.224323 eV  dr2=5.30e2  M=7.000 μB ∫|m|=7.468 μB
SCF iter   2: F=-29794.247124 eV  dr2=3.05e1  M=14.782 μB ∫|m|=14.784 μB
SCF iter   8: F=-29813.264889 eV  dr2=1.44e-2  M=15.000 μB ∫|m|=15.020 μB
SCF iter  14: F=-29813.268460 eV  dr2=3.85e-6  M=15.000 μB ∫|m|=15.020 μB
SCF converged after 14 iterations
Magnetization: 15.0000 μB (74.0000 up, 59.0000 down)
Absolute magnetization: 15.0179 μB (∫|ρ↑−ρ↓|, with the PAW one-centre terms)
E sigma→0 (E₀):  -29813.268460 eV

Our DFT code, spin-polarised r²SCAN+U with U in eV of Mn 3.13, polymorph S3, seeded moments: nominal charges (some lines and columns)
Crystal: 15 atoms, lattice volume = 203.324 Å³
Starting moments: Σ|m| = 8.55 μB on 3 of 15 sites
SCF iter   1: dr2=4.83e2  M=7.307 μB ∫|m|=7.764 μB
SCF iter   2: dr2=1.03e2  M=11.217 μB ∫|m|=11.234 μB
SCF iter  12: F=-29813.226324 eV  dr2=9.58e-2  M=15.000 μB ∫|m|=15.019 μB
SCF iter  23: F=-29813.268457 eV  dr2=7.95e-6  M=15.000 μB ∫|m|=15.020 μB
SCF converged after 23 iterations
Magnetization: 15.0000 μB (74.0000 up, 59.0000 down)
Absolute magnetization: 15.0179 μB (∫|ρ↑−ρ↓|, with the PAW one-centre terms)
E sigma→0 (E₀):  -29813.268457 eV

Our DFT code, spin-polarised r²SCAN+U with U in eV of Mn 3.13, polymorph S3, seeded moments: last state (some lines and columns)
Crystal: 15 atoms, lattice volume = 203.324 Å³
Starting moments: Σ|m| = 14.3 μB on 3 of 15 sites
SCF iter   1: dr2=2.71e2  M=10.995 μB ∫|m|=11.063 μB
SCF iter   2: dr2=1.78e1  M=15.000 μB ∫|m|=15.001 μB
SCF iter   8: dr2=9.27e-3  M=15.000 μB ∫|m|=15.020 μB
SCF iter  14: F=-29813.268458 eV  dr2=8.23e-6  M=15.000 μB ∫|m|=15.020 μB
SCF converged after 14 iterations
Magnetization: 15.0000 μB (74.0000 up, 59.0000 down)
Absolute magnetization: 15.0179 μB (∫|ρ↑−ρ↓|, with the PAW one-centre terms)
E sigma→0 (E₀):  -29813.268458 eV

Our DFT code, spin-polarised r²SCAN+U with U in eV of Mn 3.05, polymorph S4, seeded moments: free atoms (some lines and columns)
Crystal: 60 atoms, lattice volume = 748.768 Å³
Starting moments: Σ|m| = 36.46 μB on 16 of 60 sites
SCF iter   1: F=-116870.841824 eV  dr2=2.66e3  M=25.069 μB ∫|m|=27.482 μB
SCF iter   2: F=-119101.634377 eV  dr2=2.01e2  M=53.026 μB ∫|m|=53.078 μB
SCF iter  10: F=-119252.213375 eV  dr2=1.07e0  M=60.000 μB ∫|m|=60.058 μB
SCF iter  18: F=-119252.807461 eV  dr2=1.26e-5  M=60.000 μB ∫|m|=60.061 μB
SCF converged after 18 iterations
Magnetization: 60.0000 μB (296.0000 up, 236.0000 down)
Absolute magnetization: 60.0548 μB (∫|ρ↑−ρ↓|, with the PAW one-centre terms)
E sigma→0 (E₀):  -119252.807461 eV

Our DFT code, spin-polarised r²SCAN+U with U in eV of Mn 3.05, polymorph S4, seeded moments: nominal charges (some lines and columns)
Crystal: 60 atoms, lattice volume = 748.768 Å³
Starting moments: Σ|m| = 34.66 μB on 16 of 60 sites
SCF iter   1: dr2=2.47e3  M=25.433 μB ∫|m|=28.571 μB
SCF iter   2: dr2=8.74e2  M=32.907 μB ∫|m|=33.457 μB
SCF iter  10: F=-119251.817965 eV  dr2=1.46e0  M=60.000 μB ∫|m|=60.066 μB
SCF iter  19: F=-119252.807455 eV  dr2=4.33e-5  M=60.000 μB ∫|m|=60.061 μB
SCF converged after 19 iterations
Magnetization: 60.0000 μB (296.0000 up, 236.0000 down)
Absolute magnetization: 60.0549 μB (∫|ρ↑−ρ↓|, with the PAW one-centre terms)
E sigma→0 (E₀):  -119252.807455 eV

Our DFT code, spin-polarised r²SCAN+U with U in eV of Mn 3.05, polymorph S4, seeded moments: last state (some lines and columns)
Crystal: 60 atoms, lattice volume = 748.768 Å³
Starting moments: Σ|m| = 57.26 μB on 12 of 60 sites
SCF iter   1: dr2=1.55e3  M=38.299 μB ∫|m|=40.271 μB
SCF iter   2: dr2=8.23e1  M=60.000 μB ∫|m|=60.003 μB
SCF iter   7: dr2=2.13e-1  M=60.000 μB ∫|m|=60.061 μB
SCF iter  13: F=-119252.807455 eV  dr2=3.45e-5  M=60.000 μB ∫|m|=60.061 μB
SCF converged after 13 iterations
Magnetization: 60.0000 μB (296.0000 up, 236.0000 down)
Absolute magnetization: 60.0548 μB (∫|ρ↑−ρ↓|, with the PAW one-centre terms)
E sigma→0 (E₀):  -119252.807455 eV

Our DFT code, spin-polarised r²SCAN+U with U in eV of Mn 3.1, polymorph S5, seeded moments: free atoms (some lines and columns)
Crystal: 60 atoms, lattice volume = 743.860 Å³
Starting moments: Σ|m| = 36.45 μB on 16 of 60 sites
SCF iter   1: F=-116310.867830 eV  dr2=3.27e3  M=21.491 μB ∫|m|=24.198 μB
SCF iter   2: F=-118949.317065 eV  dr2=3.72e2  M=47.051 μB ∫|m|=47.248 μB
SCF iter  10: F=-119251.782920 eV  dr2=1.46e0  M=60.000 μB ∫|m|=60.062 μB
SCF iter  18: F=-119252.599810 eV  dr2=1.47e-5  M=60.000 μB ∫|m|=60.064 μB
SCF converged after 18 iterations
Magnetization: 60.0000 μB (296.0000 up, 236.0000 down)
Absolute magnetization: 60.0576 μB (∫|ρ↑−ρ↓|, with the PAW one-centre terms)
E sigma→0 (E₀):  -119252.599810 eV

Our DFT code, spin-polarised r²SCAN+U with U in eV of Mn 3.1, polymorph S5, seeded moments: nominal charges (some lines and columns)
Crystal: 60 atoms, lattice volume = 743.860 Å³
Starting moments: Σ|m| = 34.65 μB on 16 of 60 sites
SCF iter   1: dr2=3.03e3  M=22.893 μB ∫|m|=25.165 μB
SCF iter   2: dr2=1.00e3  M=32.758 μB ∫|m|=33.422 μB
SCF iter  11: F=-119250.436663 eV  dr2=3.90e0  M=60.000 μB ∫|m|=60.073 μB
SCF iter  20: F=-119252.599807 eV  dr2=3.21e-5  M=60.000 μB ∫|m|=60.064 μB
SCF converged after 20 iterations
Magnetization: 60.0000 μB (296.0000 up, 236.0000 down)
Absolute magnetization: 60.0576 μB (∫|ρ↑−ρ↓|, with the PAW one-centre terms)
E sigma→0 (E₀):  -119252.599807 eV

Our DFT code, spin-polarised r²SCAN+U with U in eV of Mn 3.1, polymorph S5, seeded moments: last state (some lines and columns)
Crystal: 60 atoms, lattice volume = 743.860 Å³
Starting moments: Σ|m| = 57.22 μB on 12 of 60 sites
SCF iter   1: dr2=2.17e3  M=33.765 μB ∫|m|=35.599 μB
SCF iter   2: dr2=1.02e2  M=60.000 μB ∫|m|=60.003 μB
SCF iter   7: dr2=2.21e-1  M=60.000 μB ∫|m|=60.065 μB
SCF iter  13: F=-119252.599804 eV  dr2=3.56e-5  M=60.000 μB ∫|m|=60.064 μB
SCF converged after 13 iterations
Magnetization: 60.0000 μB (296.0000 up, 236.0000 down)
Absolute magnetization: 60.0575 μB (∫|ρ↑−ρ↓|, with the PAW one-centre terms)
E sigma→0 (E₀):  -119252.599804 eV

Our DFT code, spin-polarised r²SCAN+U with U in eV of Mn 3.11, polymorph S6, seeded moments: free atoms (some lines and columns)
Crystal: 60 atoms, lattice volume = 810.457 Å³
Starting moments: Σ|m| = 36 μB on 12 of 60 sites
SCF iter   1: F=-117344.367919 eV  dr2=2.15e3  M=27.369 μB ∫|m|=29.448 μB
SCF iter   2: F=-119076.430468 eV  dr2=2.28e2  M=52.219 μB ∫|m|=52.460 μB
SCF iter   9: F=-119252.720455 eV  dr2=4.43e-1  M=60.000 μB ∫|m|=60.078 μB
SCF iter  17: F=-119252.880056 eV  dr2=1.28e-5  M=60.000 μB ∫|m|=60.076 μB
SCF converged after 17 iterations
Magnetization: 60.0000 μB (296.0000 up, 236.0000 down)
Absolute magnetization: 60.0686 μB (∫|ρ↑−ρ↓|, with the PAW one-centre terms)
E sigma→0 (E₀):  -119252.880056 eV

Our DFT code, spin-polarised r²SCAN+U with U in eV of Mn 3.11, polymorph S6, seeded moments: nominal charges (some lines and columns)
Crystal: 60 atoms, lattice volume = 810.457 Å³
Starting moments: Σ|m| = 34.2 μB on 12 of 60 sites
SCF iter   1: dr2=1.95e3  M=28.905 μB ∫|m|=30.929 μB
SCF iter   2: dr2=4.66e2  M=43.985 μB ∫|m|=44.106 μB
SCF iter  11: F=-119252.338619 eV  dr2=9.62e-1  M=60.000 μB ∫|m|=60.085 μB
SCF iter  21: F=-119252.880057 eV  dr2=7.41e-6  M=60.000 μB ∫|m|=60.076 μB
SCF converged after 21 iterations
Magnetization: 60.0000 μB (296.0000 up, 236.0000 down)
Absolute magnetization: 60.0685 μB (∫|ρ↑−ρ↓|, with the PAW one-centre terms)
E sigma→0 (E₀):  -119252.880057 eV

Our DFT code, spin-polarised r²SCAN+U with U in eV of Mn 3.11, polymorph S6, seeded moments: last state (some lines and columns)
Crystal: 60 atoms, lattice volume = 810.457 Å³
Starting moments: Σ|m| = 57.19 μB on 12 of 60 sites
SCF iter   1: dr2=1.15e3  M=43.169 μB ∫|m|=43.650 μB
SCF iter   2: dr2=7.53e1  M=60.000 μB ∫|m|=60.005 μB
SCF iter   8: dr2=3.67e-2  M=60.000 μB ∫|m|=60.077 μB
SCF iter  15: F=-119252.880058 eV  dr2=4.23e-6  M=60.000 μB ∫|m|=60.076 μB
SCF converged after 15 iterations
Magnetization: 60.0000 μB (296.0000 up, 236.0000 down)
Absolute magnetization: 60.0685 μB (∫|ρ↑−ρ↓|, with the PAW one-centre terms)
E sigma→0 (E₀):  -119252.880058 eV

Our DFT code, spin-polarised r²SCAN+U with U in eV of Mn 3.13, polymorph S7, seeded moments: free atoms (some lines and columns)
Crystal: 45 atoms, lattice volume = 604.368 Å³
Starting moments: Σ|m| = 27 μB on 9 of 45 sites
SCF iter   1: F=-87801.568650 eV  dr2=1.82e3  M=19.996 μB ∫|m|=22.272 μB
SCF iter   2: F=-89331.775695 eV  dr2=1.43e2  M=41.360 μB ∫|m|=41.485 μB
SCF iter   9: F=-89439.501439 eV  dr2=3.11e-1  M=45.000 μB ∫|m|=45.058 μB
SCF iter  17: F=-89439.616572 eV  dr2=1.30e-5  M=45.000 μB ∫|m|=45.057 μB
SCF converged after 17 iterations
Magnetization: 45.0000 μB (222.0000 up, 177.0000 down)
Absolute magnetization: 45.0516 μB (∫|ρ↑−ρ↓|, with the PAW one-centre terms)
E sigma→0 (E₀):  -89439.616572 eV

Our DFT code, spin-polarised r²SCAN+U with U in eV of Mn 3.13, polymorph S7, seeded moments: nominal charges (some lines and columns)
Crystal: 45 atoms, lattice volume = 604.368 Å³
Starting moments: Σ|m| = 25.65 μB on 9 of 45 sites
SCF iter   1: dr2=1.66e3  M=21.283 μB ∫|m|=23.111 μB
SCF iter   2: dr2=5.36e2  M=33.008 μB ∫|m|=33.243 μB
SCF iter  11: F=-89439.292303 eV  dr2=5.70e-1  M=45.000 μB ∫|m|=45.061 μB
SCF iter  20: F=-89439.616573 eV  dr2=1.14e-5  M=45.000 μB ∫|m|=45.057 μB
SCF converged after 20 iterations
Magnetization: 45.0000 μB (222.0000 up, 177.0000 down)
Absolute magnetization: 45.0515 μB (∫|ρ↑−ρ↓|, with the PAW one-centre terms)
E sigma→0 (E₀):  -89439.616573 eV

Our DFT code, spin-polarised r²SCAN+U with U in eV of Mn 3.13, polymorph S7, seeded moments: last state (some lines and columns)
Crystal: 45 atoms, lattice volume = 604.368 Å³
Starting moments: Σ|m| = 42.86 μB on 9 of 45 sites
SCF iter   1: dr2=9.87e2  M=31.745 μB ∫|m|=32.484 μB
SCF iter   2: dr2=5.98e1  M=45.000 μB ∫|m|=45.007 μB
SCF iter   8: dr2=9.27e-2  M=45.000 μB ∫|m|=45.057 μB
SCF iter  15: F=-89439.616573 eV  dr2=1.03e-5  M=45.000 μB ∫|m|=45.057 μB
SCF converged after 15 iterations
Magnetization: 45.0000 μB (222.0000 up, 177.0000 down)
Absolute magnetization: 45.0515 μB (∫|ρ↑−ρ↓|, with the PAW one-centre terms)
E sigma→0 (E₀):  -89439.616573 eV

Our DFT code, spin-polarised r²SCAN+U with U in eV of Mn 3.12, polymorph S8, seeded moments: free atoms (some lines and columns)
Crystal: 45 atoms, lattice volume = 598.481 Å³
Starting moments: Σ|m| = 27 μB on 9 of 45 sites
SCF iter   1: F=-88000.603553 eV  dr2=1.61e3  M=21.627 μB ∫|m|=23.083 μB
SCF iter   2: F=-89353.945184 eV  dr2=1.18e2  M=41.862 μB ∫|m|=41.904 μB
SCF iter   9: F=-89439.453116 eV  dr2=3.35e-1  M=45.000 μB ∫|m|=45.063 μB
SCF iter  17: F=-89439.586625 eV  dr2=1.35e-5  M=45.000 μB ∫|m|=45.059 μB
SCF converged after 17 iterations
Magnetization: 45.0000 μB (222.0000 up, 177.0000 down)
Absolute magnetization: 45.0538 μB (∫|ρ↑−ρ↓|, with the PAW one-centre terms)
E sigma→0 (E₀):  -89439.586625 eV

Our DFT code, spin-polarised r²SCAN+U with U in eV of Mn 3.12, polymorph S8, seeded moments: nominal charges (some lines and columns)
Crystal: 45 atoms, lattice volume = 598.481 Å³
Starting moments: Σ|m| = 25.65 μB on 9 of 45 sites
SCF iter   1: dr2=1.47e3  M=22.655 μB ∫|m|=24.104 μB
SCF iter   2: dr2=4.48e2  M=29.667 μB ∫|m|=29.839 μB
SCF iter  11: F=-89439.133398 eV  dr2=7.94e-1  M=45.000 μB ∫|m|=45.066 μB
SCF iter  21: F=-89439.586624 eV  dr2=1.07e-5  M=45.000 μB ∫|m|=45.059 μB
SCF converged after 21 iterations
Magnetization: 45.0000 μB (222.0000 up, 177.0000 down)
Absolute magnetization: 45.0537 μB (∫|ρ↑−ρ↓|, with the PAW one-centre terms)
E sigma→0 (E₀):  -89439.586624 eV

Our DFT code, spin-polarised r²SCAN+U with U in eV of Mn 3.12, polymorph S8, seeded moments: last state (some lines and columns)
Crystal: 45 atoms, lattice volume = 598.481 Å³
Starting moments: Σ|m| = 42.9 μB on 9 of 45 sites
SCF iter   1: dr2=8.19e2  M=33.623 μB ∫|m|=33.791 μB
SCF iter   2: dr2=5.06e1  M=45.000 μB ∫|m|=45.003 μB
SCF iter   8: dr2=2.66e-2  M=45.000 μB ∫|m|=45.060 μB
SCF iter  14: F=-89439.586621 eV  dr2=2.30e-5  M=45.000 μB ∫|m|=45.059 μB
SCF converged after 14 iterations
Magnetization: 45.0000 μB (222.0000 up, 177.0000 down)
Absolute magnetization: 45.0537 μB (∫|ρ↑−ρ↓|, with the PAW one-centre terms)
E sigma→0 (E₀):  -89439.586621 eV

Our DFT code, spin-polarised r²SCAN+U with U in eV of Mn 3.13, polymorph S9, seeded moments: free atoms (some lines and columns)
Crystal: 45 atoms, lattice volume = 604.956 Å³
Starting moments: Σ|m| = 27 μB on 9 of 45 sites
SCF iter   1: F=-87757.645342 eV  dr2=1.87e3  M=19.505 μB ∫|m|=21.905 μB
SCF iter   2: F=-89322.250639 eV  dr2=1.54e2  M=40.897 μB ∫|m|=41.065 μB
SCF iter   9: F=-89439.492211 eV  dr2=3.33e-1  M=45.000 μB ∫|m|=45.058 μB
SCF iter  17: F=-89439.615962 eV  dr2=1.20e-5  M=45.000 μB ∫|m|=45.057 μB
SCF converged after 17 iterations
Magnetization: 45.0000 μB (222.0000 up, 177.0000 down)
Absolute magnetization: 45.0516 μB (∫|ρ↑−ρ↓|, with the PAW one-centre terms)
E sigma→0 (E₀):  -89439.615962 eV

Our DFT code, spin-polarised r²SCAN+U with U in eV of Mn 3.13, polymorph S9, seeded moments: nominal charges (some lines and columns)
Crystal: 45 atoms, lattice volume = 604.956 Å³
Starting moments: Σ|m| = 25.65 μB on 9 of 45 sites
SCF iter   1: dr2=1.70e3  M=21.019 μB ∫|m|=22.917 μB
SCF iter   2: dr2=5.54e2  M=32.793 μB ∫|m|=33.039 μB
SCF iter  10: F=-89439.275899 eV  dr2=3.62e-1  M=45.000 μB ∫|m|=45.060 μB
SCF iter  19: F=-89439.615963 eV  dr2=5.55e-6  M=45.000 μB ∫|m|=45.057 μB
SCF converged after 19 iterations
Magnetization: 45.0000 μB (222.0000 up, 177.0000 down)
Absolute magnetization: 45.0515 μB (∫|ρ↑−ρ↓|, with the PAW one-centre terms)
E sigma→0 (E₀):  -89439.615963 eV

Our DFT code, spin-polarised r²SCAN+U with U in eV of Mn 3.13, polymorph S9, seeded moments: last state (some lines and columns)
Crystal: 45 atoms, lattice volume = 604.956 Å³
Starting moments: Σ|m| = 42.87 μB on 9 of 45 sites
SCF iter   1: dr2=9.94e2  M=31.401 μB ∫|m|=32.263 μB
SCF iter   2: dr2=6.06e1  M=45.000 μB ∫|m|=45.009 μB
SCF iter   8: dr2=2.64e-2  M=45.000 μB ∫|m|=45.058 μB
SCF iter  14: F=-89439.615959 eV  dr2=2.21e-5  M=45.000 μB ∫|m|=45.057 μB
SCF converged after 14 iterations
Magnetization: 45.0000 μB (222.0000 up, 177.0000 down)
Absolute magnetization: 45.0515 μB (∫|ρ↑−ρ↓|, with the PAW one-centre terms)
E sigma→0 (E₀):  -89439.615959 eV
